# A search for the first reaction for S3: RbMgAuBr4

Its self-consistent runs, the preliminary ones and those for corrections included. Energies and band edges depend on the cutoff and k-points, and different programs and functionals share no zero
| Program | Functional | Cutoff (eV) | Cell | Å³/atom | k-points | Energy (eV) | Pressure (GPa) | Largest force (eV/Å) |
| --- | --- | --- | --- | --- | --- | --- | --- | --- |
| VASP | r2scan+rvv10 (spin) | 500 | Mg1Br2 | 27.920 | 12 | −35.28991 |  | 0.0003 |
| VASP | r2scan+rvv10 | 600 | Mg1Br2 | 26.528 | 9 | −35.29247 | −0.004 | 0.0008 |
| VASP | r2scan+rvv10 | 600 | Mg1Br2 | 26.528 | 38 | −35.30372 | −0.064 | 0.0058 |
| VASP | r2scan+rvv10 (spin) | 500 | Rb2Au2Br6 | 33.890 | 7 | −218.52899 |  | 0.2036 |
| VASP | r2scan+rvv10 | 600 | Rb2Au2Br6 | 32.988 | 7 | −218.57887 | 0.018 | 0.0182 |
| VASP | r2scan+rvv10 | 600 | Rb2Au2Br6 | 32.988 | 24 | −218.62034 | −0.009 | 0.0814 |
| VASP | r2scan+rvv10 | 600 | Rb2Au2Br6 | 32.988 | 21 | −218.62094 | −0.020 | 0.0829 |
| VASP | r2scan+rvv10 (spin) | 500 | Rb2Mg2Br6 | 31.583 | 6 | −136.67367 |  | 0.0169 |
| VASP | r2scan+rvv10 | 600 | Rb2Mg2Br6 | 30.385 | 6 | −136.70178 | 0.034 | 0.0016 |
| VASP | r2scan+rvv10 | 600 | Rb2Mg2Br6 | 30.385 | 12 | −136.70387 | 0.042 | 0.0014 |
| VASP | r2scan+rvv10 | 600 | O1H2 | 650.000 | 1 | −15.06426 | −0.002 | 0.0012 |
| VASP | r2scan+rvv10 | 600 | O1H2 | 650.000 | 1 | −15.06427 | −0.002 | 0.0012 |
| VASP | r2scan+rvv10 (spin) | 500 | H24O12 | 7.553 | 6 | −189.25167 |  | 0.1471 |
| VASP | r2scan+rvv10 | 600 | H24O12 | 7.623 | 6 | −189.36414 | 0.038 | 0.0126 |
| VASP | r2scan+rvv10 | 600 | H24O12 | 7.623 | 16 | −189.36346 | −0.243 | 0.0133 |
| VASP | r2scan+rvv10 (spin) | 500 | H24O12 | 7.799 | 6 | −189.14530 |  | 0.1302 |
| VASP | r2scan+rvv10 | 600 | H24O12 | 7.701 | 6 | −189.29032 | 0.011 | 0.0062 |
| VASP | r2scan+rvv10 | 600 | H24O12 | 7.701 | 18 | −189.29003 | −0.193 | 0.0065 |
| VASP | r2scan+rvv10 (spin) | 500 | H8O4 | 6.227 | 12 | −63.04217 |  | 0.1829 |
| VASP | r2scan+rvv10 | 600 | H8O4 | 6.065 | 12 | −63.09342 | 0.128 | 0.0228 |
| VASP | r2scan+rvv10 | 600 | H8O4 | 6.065 | 40 | −63.09315 | −0.150 | 0.0230 |
| VASP | r2scan+rvv10 (spin) | 500 | Mg4H8Br8O4 | 18.161 | 8 | −205.39303 |  | 0.1464 |
| VASP | r2scan+rvv10 | 600 | Mg4H8Br8O4 | 17.238 | 6 | −205.51723 | −0.058 | 0.0272 |
| VASP | r2scan+rvv10 | 600 | Mg4H8Br8O4 | 17.238 | 18 | −205.53506 | −0.113 | 0.0260 |
| VASP | r2scan+rvv10 (spin) | 500 | Br2H4Mg1O2 | 15.227 | 14 | −67.33026 |  | 0.2196 |
| VASP | r2scan+rvv10 | 600 | Br2H4Mg1O2 | 13.957 | 11 | −67.40183 | 0.032 | 0.0100 |
| VASP | r2scan+rvv10 | 600 | Br2H4Mg1O2 | 13.969 | 11 | −67.40185 | −0.035 | 0.0078 |
| VASP | r2scan+rvv10 | 600 | Br2H4Mg1O2 | 13.969 | 51 | −67.40541 | −0.088 | 0.0076 |
